# More states and competing phases in DFT: Na3Hg2HN6O19

DFT here is VASP in r²SCAN+rVV10.

S3, as DFT relaxed it:
P1; a 7.895, b 7.919, c 12.093, α 91.2, β 91.0, γ 90.1
Na 0.185 0.935 0.655
Na 0.146 0.942 0.347
Na 0.104 0.654 0.089
Na 0.859 0.433 0.651
Na 0.517 0.751 0.887
Na 0.494 0.243 0.106
Hg 0.921 0.148 0.907
Hg 0.816 0.432 0.324
Hg 0.648 0.006 0.339
Hg 0.352 0.505 0.668
H 0.518 0.295 0.347
H 0.488 0.780 0.663
N 0.891 0.118 0.534
N 0.605 0.331 0.858
N 0.914 0.003 0.134
N 0.404 0.849 0.138
N 0.169 0.280 0.252
N 0.093 0.621 0.463
N 0.648 0.715 0.479
N 0.350 0.216 0.523
N 0.824 0.776 0.756
N 0.282 0.082 0.896
N 0.090 0.494 0.873
N 0.713 0.588 0.100
O 0.065 0.498 0.522
O 0.651 0.740 0.374
O 0.750 0.638 0.772
O 0.332 0.068 0.490
O 0.421 0.039 0.862
O 0.015 0.439 0.956
O 0.060 0.253 0.326
O 0.723 0.664 0.013
O 0.666 0.297 0.767
O 0.766 0.210 0.513
O 0.535 0.941 0.144
O 0.909 0.931 0.225
O 0.846 0.144 0.122
O 0.351 0.800 0.046
O 0.987 0.154 0.614
O 0.476 0.416 0.871
O 0.332 0.244 0.628
O 0.619 0.833 0.543
O 0.150 0.037 0.838
O 0.945 0.779 0.691
O 0.579 0.528 0.134
O 0.087 0.405 0.785
O 0.001 0.645 0.377
O 0.266 0.160 0.228
O 0.849 0.572 0.159
O 0.180 0.418 0.208
O 0.675 0.568 0.509
O 0.209 0.723 0.484
O 0.383 0.335 0.463
O 0.771 0.907 0.804
O 0.165 0.630 0.879
O 0.262 0.166 0.982
O 0.606 0.259 0.296
O 0.394 0.748 0.709
O 0.330 0.807 0.223
O 0.920 0.991 0.473
O 0.987 0.932 0.055
O 0.678 0.273 0.946
Na has 6 to 8 O at 2.29–2.73 Å; Hg has 2 to 5 O at 2.00–2.54 Å; H has 1 O at 0.97–0.98 Å; N has 3 O at 1.23–1.30 Å.

The relaxation of S3 on the coarser k-mesh, printed by the script:
step   energy/eV  volume/Å³  force/(eV/Å)  pressure/GPa  cycles
   1  -593.15112    767.061        0.3082         0.545      10
   2  -593.15988    751.819        0.3168         1.021      11
   3  -593.21061    755.018        0.2566        -0.116      11
   4  -593.18151    759.293        0.3736         -0.68      11
   5  -593.21464     757.06         0.143        -0.143      11
   6   -593.2185    756.078        0.1294        -0.022      11
   7  -593.22578    755.953        0.0947        -0.116      11
   8  -593.22481    755.615        0.1139        -0.152      11
   9  -593.22887    755.948        0.0442        -0.105      11
  10  -593.22938    755.497        0.0616        -0.102      11
  11  -593.23097    755.693        0.0207        -0.138      12

VASP's OSZICAR for S3, on the final 3×3×2 k-mesh:
       N       E                     dE             d eps       ncg     rms          rms(c)
DAV:   1    -0.593355209240E+03   -0.59336E+03   -0.90508E+00  6915   0.197E+01    0.360E+00
DAV:   2    -0.593229040039E+03    0.12617E+00   -0.82005E-01  8535   0.531E+00    0.172E+00
DAV:   3    -0.593233300630E+03   -0.42606E-02   -0.12308E-01  8985   0.136E+00    0.932E-01
DAV:   4    -0.593232468484E+03    0.83215E-03   -0.18225E-02  8790   0.741E-01    0.333E-01
DAV:   5    -0.593230703894E+03    0.17646E-02   -0.35024E-03  8355   0.346E-01    0.695E-02
DAV:   6    -0.593230763776E+03   -0.59883E-04   -0.87317E-04  8820   0.123E-01    0.497E-02
DAV:   7    -0.593230697557E+03    0.66219E-04   -0.52915E-05  6210   0.472E-02    0.225E-02
DAV:   8    -0.593230661626E+03    0.35931E-04   -0.19401E-05  4695   0.268E-02    0.694E-03
DAV:   9    -0.593230654755E+03    0.68712E-05   -0.13622E-05  4080   0.176E-02
   1 F= -.59323065E+03 E0= -.59323065E+03  d E =-.124573E-41

S6, as DFT relaxed it:
P1; a 7.867, b 8.043, c 11.868, α 88.6, β 89.1, γ 89.6
Na 0.749 0.257 0.000
Na 0.168 0.834 0.003
Na 0.936 0.604 0.436
Na 0.660 0.690 0.180
Na 0.446 0.940 0.435
Na 0.451 0.884 0.746
Hg 0.003 0.082 0.412
Hg 0.933 0.569 0.759
Hg 0.269 0.268 0.202
Hg 0.521 0.396 0.756
H 0.276 0.244 0.427
H 0.813 0.266 0.748
N 0.124 0.838 0.624
N 0.350 0.139 0.951
N 0.999 0.834 0.218
N 0.861 0.348 0.241
N 0.294 0.589 0.336
N 0.623 0.638 0.558
N 0.721 0.097 0.571
N 0.224 0.395 0.612
N 0.792 0.918 0.842
N 0.105 0.459 0.994
N 0.510 0.651 0.960
N 0.594 0.043 0.184
O 0.494 0.664 0.619
O 0.739 0.065 0.466
O 0.680 0.023 0.864
O 0.076 0.425 0.581
O 0.049 0.321 0.972
O 0.455 0.747 0.033
O 0.286 0.703 0.405
O 0.694 0.002 0.107
O 0.312 0.065 0.865
O 0.227 0.950 0.601
O 0.945 0.216 0.219
O 0.901 0.835 0.305
O 0.138 0.907 0.218
O 0.813 0.438 0.162
O 0.152 0.745 0.710
O 0.439 0.267 0.948
O 0.251 0.399 0.719
O 0.846 0.137 0.625
O 0.069 0.587 0.936
O 0.751 0.804 0.773
O 0.561 0.197 0.195
O 0.430 0.642 0.868
O 0.656 0.731 0.476
O 0.159 0.508 0.318
O 0.527 0.937 0.248
O 0.427 0.550 0.285
O 0.575 0.084 0.612
O 0.720 0.517 0.580
O 0.341 0.361 0.546
O 0.935 0.922 0.881
O 0.641 0.567 0.976
O 0.203 0.481 0.076
O 0.254 0.152 0.377
O 0.776 0.353 0.800
O 0.829 0.381 0.341
O 0.996 0.815 0.566
O 0.953 0.759 0.134
O 0.295 0.083 0.045
Na has 7 or 8 O at 2.30–2.77 Å; Hg has 2 to 6 O at 2.09–2.59 Å; H has 1 O at 0.98 Å; N has 3 O at 1.23–1.29 Å.

The relaxation of S6 on the coarser k-mesh, printed by the script:
step   energy/eV  volume/Å³  force/(eV/Å)  pressure/GPa  cycles
   1  -593.14774    760.173        0.3164         0.627      10
   2  -593.14755    745.068        0.3274         1.129      11
   3  -593.20448    749.846        0.2179        -0.119      11
   4  -593.18969    749.414        0.2296        -0.394      11
   5  -593.21522    751.247        0.1152        -0.032      11
   6  -593.21309    752.046        0.0901        -0.065      11
   7  -593.22382    751.341        0.0586        -0.109      11
   8  -593.22204    750.293        0.1221        -0.099      11
   9  -593.22559    750.633        0.0312        -0.079      12

VASP's OSZICAR for S6, on the final 3×3×2 k-mesh:
       N       E                     dE             d eps       ncg     rms          rms(c)
DAV:   1    -0.593352290679E+03   -0.59335E+03   -0.92352E+00  6885   0.199E+01    0.355E+00
DAV:   2    -0.593227309443E+03    0.12498E+00   -0.83051E-01  8580   0.542E+00    0.174E+00
DAV:   3    -0.593231312385E+03   -0.40029E-02   -0.12430E-01  8970   0.140E+00    0.929E-01
DAV:   4    -0.593230124985E+03    0.11874E-02   -0.16041E-02  8655   0.711E-01    0.340E-01
DAV:   5    -0.593228580326E+03    0.15447E-02   -0.31578E-03  8325   0.321E-01    0.651E-02
DAV:   6    -0.593228611580E+03   -0.31254E-04   -0.72747E-04  8595   0.127E-01    0.494E-02
DAV:   7    -0.593228531003E+03    0.80577E-04   -0.36352E-05  5235   0.501E-02    0.234E-02
DAV:   8    -0.593228477494E+03    0.53509E-04   -0.44904E-05  5475   0.443E-02    0.104E-02
DAV:   9    -0.593228478103E+03   -0.60869E-06   -0.38797E-05  4815   0.262E-02
   1 F= -.59322848E+03 E0= -.59322848E+03  d E =-.471103E-47

S7, as DFT relaxed it:
P1; a 7.768, b 8.024, c 12.137, α 88.2, β 90.0, γ 89.9
Na 0.760 0.755 0.018
Na 0.165 0.157 0.984
Na 0.940 0.400 0.565
Na 0.666 0.348 0.834
Na 0.260 0.751 0.800
Na 0.440 0.104 0.254
Hg 0.008 0.899 0.576
Hg 0.934 0.429 0.227
Hg 0.434 0.076 0.591
Hg 0.507 0.605 0.242
H 0.307 0.778 0.556
H 0.806 0.727 0.262
N 0.112 0.156 0.373
N 0.357 0.849 0.050
N 0.018 0.160 0.769
N 0.856 0.655 0.768
N 0.290 0.427 0.658
N 0.612 0.349 0.445
N 0.715 0.898 0.430
N 0.215 0.607 0.388
N 0.789 0.079 0.160
N 0.105 0.535 0.008
N 0.517 0.344 0.049
N 0.606 0.971 0.810
O 0.486 0.319 0.386
O 0.738 0.911 0.536
O 0.671 0.979 0.140
O 0.067 0.586 0.423
O 0.051 0.667 0.046
O 0.455 0.263 0.973
O 0.257 0.318 0.585
O 0.688 0.977 0.897
O 0.313 0.914 0.138
O 0.211 0.037 0.393
O 0.949 0.785 0.766
O 0.938 0.155 0.678
O 0.158 0.085 0.781
O 0.809 0.596 0.859
O 0.145 0.249 0.288
O 0.449 0.719 0.052
O 0.237 0.593 0.283
O 0.840 0.865 0.372
O 0.075 0.397 0.061
O 0.757 0.187 0.233
O 0.550 0.839 0.773
O 0.437 0.349 0.140
O 0.646 0.256 0.530
O 0.172 0.527 0.678
O 0.577 0.109 0.757
O 0.431 0.433 0.703
O 0.567 0.919 0.395
O 0.711 0.468 0.425
O 0.340 0.640 0.446
O 0.931 0.073 0.115
O 0.657 0.418 0.037
O 0.186 0.529 0.921
O 0.270 0.860 0.609
O 0.769 0.645 0.209
O 0.812 0.589 0.682
O 0.986 0.185 0.432
O 0.957 0.242 0.845
O 0.309 0.909 0.960
Na has 6 to 8 O at 2.27–2.79 Å; Hg has 4 O at 2.09–2.49 Å; H has 1 O at 0.98 Å; N has 3 O at 1.23–1.30 Å.

The relaxation of S7 on the coarser k-mesh, printed by the script:
step   energy/eV  volume/Å³  force/(eV/Å)  pressure/GPa  cycles
   1  -593.06599    766.478        0.3025         0.606      10
   2  -593.06853    751.246        0.3081         1.125      11
   3  -593.10105    753.153        0.3697        -0.144      13
   4  -593.10581    761.835        0.2529        -0.832      11
   5  -593.13828    757.758        0.1585        -0.057      11
   6  -593.12091     752.98        0.1595         0.304      11
   7  -593.15083    755.764        0.0692        -0.051      11
   8   -593.1446     756.95        0.1444        -0.252      11
   9    -593.153    756.613        0.0409        -0.107      11
  10  -593.15272    756.459        0.0762        -0.138      11
  11  -593.15416     756.17        0.0367        -0.136      12

VASP's OSZICAR for S7, on the final 3×3×2 k-mesh:
       N       E                     dE             d eps       ncg     rms          rms(c)
DAV:   1    -0.593277952631E+03   -0.59328E+03   -0.92201E+00  6945   0.199E+01    0.354E+00
DAV:   2    -0.593154888322E+03    0.12306E+00   -0.82437E-01  8640   0.540E+00    0.169E+00
DAV:   3    -0.593158933356E+03   -0.40450E-02   -0.12484E-01  9000   0.139E+00    0.885E-01
DAV:   4    -0.593157714857E+03    0.12185E-02   -0.16409E-02  8985   0.704E-01    0.364E-01
DAV:   5    -0.593156134954E+03    0.15799E-02   -0.30897E-03  8190   0.320E-01    0.520E-02
DAV:   6    -0.593156155189E+03   -0.20236E-04   -0.65729E-04  8715   0.126E-01    0.376E-02
DAV:   7    -0.593156088155E+03    0.67034E-04   -0.44440E-05  5550   0.476E-02    0.172E-02
DAV:   8    -0.593156054818E+03    0.33337E-04   -0.41648E-05  5430   0.354E-02    0.967E-03
DAV:   9    -0.593156058079E+03   -0.32607E-05   -0.28814E-05  4815   0.233E-02
   1 F= -.59315606E+03 E0= -.59315606E+03  d E =-.104975E-66

S12, as DFT relaxed it:
P1; a 7.931, b 8.023, c 11.839, α 90.8, β 91.0, γ 90.6
Na 0.245 0.224 0.004
Na 0.062 0.600 0.566
Na 0.351 0.678 0.815
Na 0.056 0.544 0.264
Na 0.559 0.932 0.562
Na 0.557 0.880 0.262
Hg 0.997 0.087 0.584
Hg 0.854 0.818 0.015
Hg 0.741 0.265 0.800
Hg 0.477 0.385 0.246
H 0.721 0.236 0.576
H 0.204 0.246 0.236
N 0.869 0.843 0.382
N 0.658 0.132 0.048
N 0.012 0.825 0.789
N 0.146 0.340 0.768
N 0.712 0.582 0.668
N 0.363 0.637 0.444
N 0.275 0.084 0.430
N 0.768 0.391 0.394
N 0.205 0.910 0.143
N 0.909 0.443 0.013
N 0.514 0.657 0.036
N 0.423 0.032 0.811
O 0.485 0.665 0.381
O 0.256 0.067 0.538
O 0.345 0.983 0.137
O 0.915 0.413 0.426
O 0.954 0.301 0.033
O 0.581 0.742 0.958
O 0.715 0.696 0.598
O 0.330 0.991 0.889
O 0.691 0.061 0.138
O 0.772 0.961 0.407
O 0.062 0.207 0.787
O 0.105 0.823 0.704
O 0.874 0.895 0.787
O 0.199 0.424 0.850
O 0.837 0.753 0.298
O 0.573 0.260 0.042
O 0.737 0.404 0.287
O 0.155 0.120 0.369
O 0.952 0.562 0.079
O 0.186 0.785 0.200
O 0.454 0.186 0.796
O 0.590 0.649 0.130
O 0.341 0.725 0.530
O 0.848 0.504 0.687
O 0.484 0.924 0.748
O 0.582 0.539 0.718
O 0.420 0.062 0.396
O 0.262 0.519 0.421
O 0.651 0.358 0.458
O 0.082 0.975 0.088
O 0.379 0.585 0.017
O 0.818 0.477 0.928
O 0.752 0.145 0.626
O 0.238 0.340 0.191
O 0.174 0.380 0.669
O 0.997 0.817 0.443
O 0.063 0.752 0.877
O 0.718 0.069 0.957
Na has 7 or 8 O at 2.29–2.77 Å; Hg has 2 to 7 O at 2.01–2.78 Å; H has 1 O at 0.97–0.98 Å; N has 3 O at 1.22–1.30 Å.

The relaxation of S12 on the coarser k-mesh, printed by the script:
step   energy/eV  volume/Å³  force/(eV/Å)  pressure/GPa  cycles
   1  -593.06803    766.633           0.3         0.576      10
   2  -593.07454    751.402        0.3098         1.009      11
   3  -593.12837    755.307        0.2055        -0.175      11
   4    -593.092    757.988        0.3417        -0.692      11
   5  -593.14142    755.863        0.1292        -0.105      11
   6  -593.13528    753.789        0.2314        -0.088      11
   7  -593.14663    754.139        0.0988         -0.13      11
   8  -593.14692    754.029        0.2437        -0.171      11
   9  -593.14874    753.323        0.2428        -0.096      11
  10  -593.14702    754.458        0.1835        -0.101      11
  11  -593.15296    754.259        0.0616        -0.157      11
  12  -593.15261    753.278         0.133        -0.126      11
  13  -593.15457    753.217        0.0499        -0.102      11
  14  -593.15443    752.957        0.0766        -0.137      12
  15  -593.15575    753.086        0.0286        -0.118      12

VASP's OSZICAR for S12, on the final 3×3×2 k-mesh:
       N       E                     dE             d eps       ncg     rms          rms(c)
DAV:   1    -0.593285018853E+03   -0.59329E+03   -0.90716E+00  6885   0.196E+01    0.361E+00
DAV:   2    -0.593157880145E+03    0.12714E+00   -0.81251E-01  8640   0.528E+00    0.175E+00
DAV:   3    -0.593162108842E+03   -0.42287E-02   -0.12178E-01  8925   0.135E+00    0.938E-01
DAV:   4    -0.593161341929E+03    0.76691E-03   -0.18731E-02  8745   0.766E-01    0.320E-01
DAV:   5    -0.593159534033E+03    0.18079E-02   -0.33932E-03  8190   0.342E-01    0.695E-02
DAV:   6    -0.593159597323E+03   -0.63290E-04   -0.88844E-04  8850   0.119E-01    0.453E-02
DAV:   7    -0.593159538579E+03    0.58744E-04   -0.53232E-05  6405   0.476E-02    0.204E-02
DAV:   8    -0.593159507469E+03    0.31110E-04   -0.14185E-05  4545   0.265E-02    0.596E-03
DAV:   9    -0.593159501786E+03    0.56835E-05   -0.14894E-05  4155   0.169E-02
   1 F= -.59315950E+03 E0= -.59315950E+03  d E =-.548930E-71

S13, as DFT relaxed it:
P1; a 7.811, b 8.113, c 11.830, α 91.2, β 90.8, γ 90.4
Na 0.828 0.778 0.974
Na 0.200 0.160 0.991
Na 0.486 0.954 0.735
Na 0.407 0.935 0.445
Na 0.043 0.457 0.459
Na 0.133 0.453 0.747
Hg 0.905 0.011 0.436
Hg 0.337 0.645 0.206
Hg 0.737 0.250 0.202
Hg 0.632 0.509 0.760
H 0.023 0.211 0.305
H 0.522 0.723 0.878
N 0.165 0.146 0.621
N 0.877 0.360 0.969
N 0.201 0.988 0.212
N 0.652 0.834 0.216
N 0.425 0.288 0.344
N 0.370 0.638 0.559
N 0.899 0.740 0.593
N 0.639 0.232 0.600
N 0.120 0.801 0.844
N 0.576 0.088 0.992
N 0.338 0.496 0.980
N 0.965 0.586 0.211
O 0.347 0.512 0.617
O 0.893 0.762 0.483
O 0.043 0.667 0.863
O 0.615 0.085 0.570
O 0.728 0.053 0.977
O 0.298 0.429 0.071
O 0.299 0.304 0.405
O 0.997 0.668 0.127
O 0.946 0.332 0.877
O 0.039 0.238 0.603
O 0.555 0.796 0.297
O 0.178 0.918 0.304
O 0.152 0.132 0.197
O 0.780 0.923 0.235
O 0.269 0.180 0.698
O 0.740 0.437 0.977
O 0.635 0.260 0.709
O 0.880 0.856 0.658
O 0.461 0.051 0.923
O 0.234 0.803 0.772
O 0.818 0.549 0.239
O 0.341 0.409 0.892
O 0.267 0.671 0.481
O 0.495 0.150 0.332
O 0.090 0.535 0.273
O 0.491 0.409 0.294
O 0.925 0.595 0.621
O 0.496 0.732 0.579
O 0.667 0.343 0.535
O 0.078 0.928 0.898
O 0.372 0.646 0.981
O 0.531 0.166 0.083
O 0.918 0.231 0.349
O 0.621 0.737 0.830
O 0.617 0.780 0.120
O 0.184 0.019 0.560
O 0.276 0.913 0.134
O 0.949 0.306 0.058
Na has 6 to 9 O at 2.32–2.79 Å; Hg has 2 to 7 O at 2.01–2.68 Å; H has 1 O at 0.98–0.99 Å; N has 3 O at 1.21–1.32 Å.

The relaxation of S13 on the coarser k-mesh, printed by the script:
step   energy/eV  volume/Å³  force/(eV/Å)  pressure/GPa  cycles
   1  -593.07651    761.746        0.3362         0.551      10
   2  -593.08329     746.61        0.3447         1.023      12
   3   -593.1286    748.026        0.2822        -0.136      11
   4  -593.11605    754.215         0.223        -0.677      11
   5  -593.14158    751.467        0.1646        -0.083      11
   6  -593.13584    750.067        0.1467        -0.048      11
   7  -593.15039     749.24        0.1102        -0.109      11
   8  -593.14621    750.214        0.1523        -0.193      11
   9  -593.15355    749.611        0.0776        -0.065      11
  10  -593.15348    749.987        0.0601        -0.131      11
  11   -593.1551    749.585        0.0419        -0.149      11
  12  -593.15479    749.204        0.0503        -0.134      12
  13  -593.15639    749.408        0.0259        -0.099      12

VASP's OSZICAR for S13, on the final 3×3×2 k-mesh:
       N       E                     dE             d eps       ncg     rms          rms(c)
DAV:   1    -0.593283270568E+03   -0.59328E+03   -0.90215E+00  6915   0.197E+01    0.362E+00
DAV:   2    -0.593158749171E+03    0.12452E+00   -0.82171E-01  8835   0.544E+00    0.172E+00
DAV:   3    -0.593163089965E+03   -0.43408E-02   -0.12037E-01  9000   0.135E+00    0.918E-01
DAV:   4    -0.593161995522E+03    0.10944E-02   -0.15625E-02  8745   0.700E-01    0.333E-01
DAV:   5    -0.593160586078E+03    0.14094E-02   -0.27769E-03  8295   0.308E-01    0.540E-02
DAV:   6    -0.593160622822E+03   -0.36743E-04   -0.58791E-04  8715   0.116E-01    0.396E-02
DAV:   7    -0.593160563043E+03    0.59779E-04   -0.28261E-05  5235   0.403E-02    0.191E-02
DAV:   8    -0.593160529186E+03    0.33857E-04   -0.21465E-05  4770   0.296E-02    0.577E-03
DAV:   9    -0.593160527046E+03    0.21394E-05   -0.20644E-05  4335   0.196E-02
   1 F= -.59316053E+03 E0= -.59316053E+03  d E =-.399050E-18

S19, as DFT relaxed it:
P1; a 7.843, b 8.157, c 11.714, α 92.1, β 92.1, γ 90.9
Na 0.835 0.149 0.003
Na 0.605 0.928 0.562
Na 0.671 0.660 0.811
Na 0.949 0.456 0.557
Na 0.869 0.436 0.260
Na 0.368 0.512 0.265
Hg 0.212 0.750 0.024
Hg 0.088 0.010 0.581
Hg 0.512 0.944 0.259
Hg 0.272 0.255 0.805
H 0.248 0.280 0.580
H 0.500 0.702 0.108
N 0.837 0.131 0.381
N 0.133 0.344 0.057
N 0.840 0.990 0.781
N 0.359 0.855 0.776
N 0.593 0.289 0.669
N 0.626 0.623 0.435
N 0.110 0.725 0.422
N 0.385 0.213 0.390
N 0.896 0.782 0.167
N 0.451 0.100 0.018
N 0.674 0.491 0.030
N 0.049 0.597 0.815
O 0.641 0.496 0.375
O 0.083 0.752 0.530
O 0.974 0.650 0.147
O 0.429 0.074 0.429
O 0.305 0.063 0.045
O 0.758 0.419 0.956
O 0.535 0.412 0.722
O 0.007 0.694 0.899
O 0.045 0.299 0.136
O 0.955 0.233 0.403
O 0.223 0.937 0.777
O 0.844 0.898 0.690
O 0.915 0.125 0.785
O 0.427 0.818 0.870
O 0.735 0.154 0.298
O 0.264 0.431 0.074
O 0.378 0.227 0.285
O 0.146 0.838 0.361
O 0.580 0.054 0.074
O 0.781 0.779 0.238
O 0.200 0.559 0.806
O 0.643 0.427 0.123
O 0.732 0.662 0.513
O 0.710 0.301 0.602
O 0.933 0.549 0.748
O 0.526 0.149 0.684
O 0.096 0.578 0.388
O 0.500 0.715 0.416
O 0.352 0.328 0.456
O 0.937 0.908 0.117
O 0.620 0.633 0.009
O 0.480 0.188 0.934
O 0.155 0.253 0.631
O 0.404 0.741 0.155
O 0.422 0.810 0.685
O 0.820 0.008 0.440
O 0.759 0.941 0.863
O 0.086 0.298 0.956
Na has 7 or 9 O at 2.29–2.81 Å; Hg has 2 to 7 O at 2.10–2.65 Å; H has 1 O at 0.98–1.00 Å; N has 3 O at 1.22–1.30 Å.

The relaxation of S19 on the coarser k-mesh, printed by the script:
step   energy/eV  volume/Å³  force/(eV/Å)  pressure/GPa  cycles
   1  -593.05665    761.817        0.3139         0.626      10
   2  -593.06728    746.679        0.3205         1.065      11
   3  -593.11475    749.522        0.5525        -0.322      11
   4   -593.1227    751.581        0.2983        -0.591      11
   5  -593.11986     752.23         0.197        -0.219      11
   6  -593.13419    748.279        0.2595         0.248      11
   7  -593.13037    747.776        0.2728        -0.117      11
   8  -593.14163    750.989        0.2877        -0.345      11
   9  -593.13251    750.387        0.2723        -0.297      11
  10  -593.14598     748.59        0.1373         0.067      11
  11  -593.14924    748.605        0.1364        -0.037      11
  12  -593.14704    749.152        0.1907        -0.268      11
  13  -593.15339    749.491        0.0926        -0.151      11
  14  -593.15465    748.562        0.0803        -0.088      11
  15  -593.15567    748.656        0.0739         -0.11      12
  16  -593.15564    748.398        0.0854        -0.129      11
  17  -593.15642    748.864        0.0524        -0.121      12
  18  -593.15667    748.292        0.0521        -0.119      12
  19  -593.15751    748.059        0.0557        -0.104      12
  20  -593.15748    748.294        0.0294        -0.104      12

VASP's OSZICAR for S19, on the final 3×3×2 k-mesh:
       N       E                     dE             d eps       ncg     rms          rms(c)
DAV:   1    -0.593288118014E+03   -0.59329E+03   -0.92714E+00  6810   0.199E+01    0.356E+00
DAV:   2    -0.593161518704E+03    0.12660E+00   -0.81173E-01  8400   0.529E+00    0.173E+00
DAV:   3    -0.593166377379E+03   -0.48587E-02   -0.12518E-01  8985   0.137E+00    0.921E-01
DAV:   4    -0.593165571782E+03    0.80560E-03   -0.16592E-02  8655   0.704E-01    0.341E-01
DAV:   5    -0.593163958230E+03    0.16136E-02   -0.29507E-03  8220   0.312E-01    0.545E-02
DAV:   6    -0.593164009253E+03   -0.51023E-04   -0.62173E-04  8850   0.108E-01    0.354E-02
DAV:   7    -0.593163967898E+03    0.41356E-04   -0.24820E-05  4770   0.347E-02    0.175E-02
DAV:   8    -0.593163943129E+03    0.24768E-04   -0.17076E-05  4545   0.202E-02    0.512E-03
DAV:   9    -0.593163940258E+03    0.28710E-05   -0.84918E-06  3765   0.155E-02
   1 F= -.59316394E+03 E0= -.59316394E+03  d E =-.218103E-37

S20, as DFT relaxed it:
P1; a 7.864, b 8.075, c 11.793, α 91.7, β 92.5, γ 90.2
Na 0.449 0.504 0.229
Na 0.824 0.173 0.990
Na 0.604 0.925 0.559
Na 0.676 0.657 0.808
Na 0.944 0.445 0.558
Na 0.890 0.428 0.256
Hg 0.228 0.750 0.021
Hg 0.094 0.007 0.581
Hg 0.539 0.940 0.252
Hg 0.278 0.258 0.800
H 0.249 0.278 0.574
H 0.244 0.790 0.240
N 0.843 0.119 0.378
N 0.140 0.347 0.048
N 0.843 0.989 0.779
N 0.367 0.848 0.779
N 0.595 0.282 0.663
N 0.640 0.615 0.436
N 0.097 0.718 0.428
N 0.388 0.211 0.388
N 0.896 0.776 0.163
N 0.457 0.095 0.008
N 0.662 0.491 0.034
N 0.056 0.595 0.808
O 0.669 0.486 0.379
O 0.089 0.746 0.537
O 0.978 0.647 0.139
O 0.420 0.069 0.427
O 0.309 0.063 0.030
O 0.581 0.622 0.046
O 0.541 0.411 0.712
O 0.022 0.692 0.892
O 0.058 0.295 0.127
O 0.961 0.218 0.401
O 0.233 0.934 0.778
O 0.849 0.897 0.689
O 0.917 0.125 0.784
O 0.431 0.802 0.872
O 0.746 0.144 0.292
O 0.272 0.431 0.064
O 0.394 0.230 0.283
O 0.126 0.835 0.367
O 0.583 0.038 0.062
O 0.785 0.763 0.237
O 0.206 0.557 0.792
O 0.735 0.456 0.945
O 0.732 0.655 0.521
O 0.712 0.285 0.597
O 0.936 0.543 0.747
O 0.523 0.145 0.682
O 0.074 0.574 0.394
O 0.515 0.705 0.408
O 0.353 0.328 0.453
O 0.926 0.909 0.118
O 0.670 0.390 0.115
O 0.490 0.190 0.927
O 0.158 0.252 0.626
O 0.338 0.769 0.190
O 0.435 0.807 0.690
O 0.819 0.997 0.438
O 0.761 0.940 0.859
O 0.085 0.311 0.947
Na has 7 or 9 O at 2.30–2.81 Å; Hg has 2 to 6 O at 2.09–2.64 Å; H has 1 O at 0.98–0.99 Å; N has 3 O at 1.23–1.30 Å.

The relaxation of S20 on the coarser k-mesh, printed by the script:
step   energy/eV  volume/Å³  force/(eV/Å)  pressure/GPa  cycles
   1  -593.04336    762.193        0.3158         0.632      10
   2  -593.05085    747.048        0.3235         1.045      11
   3  -593.11524    749.518        0.3036        -0.119      11
   4  -593.09659    754.113        0.2563        -0.652      11
   5   -593.1291    751.844        0.1805        -0.164      11
   6  -593.12698    749.461        0.1557        -0.097      11
   7  -593.13627    748.638         0.214        -0.135      11
   8  -593.13443      748.5         0.147         -0.17      11
   9  -593.14049    749.852        0.1767        -0.098      11
  10  -593.14285    749.102        0.1384        -0.146      11
  11  -593.14333     748.15        0.1615        -0.168      11
  12  -593.14381    748.635        0.1749        -0.137      11
  13  -593.14424    749.036        0.1465        -0.081      11
  14  -593.14645    748.561         0.077        -0.152      11
  15  -593.14678    748.303        0.0824        -0.162      11
  16  -593.14707     748.36        0.0483        -0.116      11
  17  -593.14803    748.345        0.0634        -0.135      12
  18  -593.14846    747.992        0.0852        -0.149      12
  19  -593.14898    747.869        0.0379        -0.139      12

VASP's OSZICAR for S20, on the final 3×3×2 k-mesh:
       N       E                     dE             d eps       ncg     rms          rms(c)
DAV:   1    -0.593278830720E+03   -0.59328E+03   -0.92160E+00  6855   0.198E+01    0.356E+00
DAV:   2    -0.593155301411E+03    0.12353E+00   -0.80608E-01  8550   0.522E+00    0.174E+00
DAV:   3    -0.593159327208E+03   -0.40258E-02   -0.11790E-01  9150   0.133E+00    0.926E-01
DAV:   4    -0.593158362648E+03    0.96456E-03   -0.15925E-02  8655   0.689E-01    0.315E-01
DAV:   5    -0.593156803723E+03    0.15589E-02   -0.29432E-03  8160   0.310E-01    0.570E-02
DAV:   6    -0.593156845558E+03   -0.41835E-04   -0.62935E-04  8775   0.108E-01    0.387E-02
DAV:   7    -0.593156789851E+03    0.55707E-04   -0.27383E-05  4830   0.399E-02    0.183E-02
DAV:   8    -0.593156754426E+03    0.35425E-04   -0.21653E-05  4710   0.277E-02    0.642E-03
DAV:   9    -0.593156752073E+03    0.23532E-05   -0.15338E-05  4200   0.177E-02
   1 F= -.59315675E+03 E0= -.59315675E+03  d E =-.179382E-57

S692, as DFT relaxed it:
P21; a 7.692, b 7.679, c 13.588, α 90.0, β 101.2, γ 90.0
Na 2a 0.695 0.113 0.731
Na 2a 0.450 0.277 0.893
Na 2a 0.190 0.960 0.383
Hg 2a 0.082 0.837 0.918
Hg 2a 0.640 0.039 0.378
H 2a 0.521 0.762 0.408
N 2a 0.070 0.799 0.559
N 2a 0.381 0.673 0.864
N 2a 0.142 0.978 0.134
N 2a 0.885 0.722 0.239
N 2a 0.372 0.328 0.401
N 2a 0.707 0.934 0.918
O 2a 0.003 0.414 0.496
O 2a 0.397 0.301 0.314
O 2a 0.200 0.361 0.760
O 2a 0.652 0.981 0.572
O 2a 0.561 0.996 0.880
O 2a 0.923 0.556 0.949
O 2a 0.029 0.700 0.298
O 2a 0.259 0.361 0.001
O 2a 0.286 0.720 0.786
O 2a 0.234 0.763 0.550
O 2a 0.487 0.082 0.129
O 2a 0.134 0.049 0.213
O 2a 0.210 0.830 0.128
O 2a 0.663 0.222 0.051
O 2a 0.004 0.719 0.621
O 2a 0.373 0.203 0.461
O 2a 0.830 0.952 0.865
O 2a 0.819 0.605 0.178
O 2a 0.473 0.830 0.349
Na has 7 O at 2.26–2.72 Å; Hg has 2 or 3 O at 2.04–2.47 Å; H has 1 O at 0.98 Å; N has 3 O at 1.22–1.32 Å.

The relaxation of S692 on the coarser k-mesh, printed by the script:
step   energy/eV  volume/Å³  force/(eV/Å)  pressure/GPa  cycles
   1  -591.68732    803.124        0.3147         0.499      10
   2   -591.6911    787.166        0.3268         0.986      12
   3   -591.7469    787.674        0.0902         0.067      11
   4  -591.73653    792.614        0.1629        -0.599      11
   5  -591.75825    788.731        0.0628        -0.089      11
   6  -591.75237    787.996        0.0879        -0.187      11
   7  -591.76075    787.803        0.0651        -0.114      11
   8  -591.75984    787.422        0.0352        -0.095      12

VASP's OSZICAR for S692, on the final 3×3×2 k-mesh:
       N       E                     dE             d eps       ncg     rms          rms(c)
DAV:   1    -0.591883104915E+03   -0.59188E+03   -0.90499E+00  5535   0.196E+01    0.366E+00
DAV:   2    -0.591758043466E+03    0.12506E+00   -0.80678E-01  6885   0.526E+00    0.168E+00
DAV:   3    -0.591762748722E+03   -0.47053E-02   -0.12278E-01  7305   0.131E+00    0.896E-01
DAV:   4    -0.591761989781E+03    0.75894E-03   -0.18341E-02  7005   0.743E-01    0.329E-01
DAV:   5    -0.591760210164E+03    0.17796E-02   -0.32980E-03  6615   0.320E-01    0.565E-02
DAV:   6    -0.591760253158E+03   -0.42993E-04   -0.77056E-04  7080   0.107E-01    0.330E-02
DAV:   7    -0.591760206599E+03    0.46559E-04   -0.28558E-05  3885   0.380E-02    0.149E-02
DAV:   8    -0.591760184187E+03    0.22412E-04   -0.17073E-05  3630   0.206E-02    0.463E-03
DAV:   9    -0.591760177787E+03    0.64000E-05   -0.96564E-06  3045   0.158E-02
   1 F= -.59176018E+03 E0= -.59176018E+03  d E =-.598092E-19

Hg3HN2O7, as DFT relaxed it:
P21/c; a 8.105, b 10.083, c 10.137, α 90.0, β 113.9, γ 90.0
Hg 4e 0.353 0.462 0.401
Hg 4e 0.207 0.919 0.251
Hg 4e 0.162 0.168 0.232
H 4e 0.101 0.424 0.155
N 4e 0.180 0.673 0.090
N 4e 0.592 0.808 0.411
O 4e 0.187 0.693 0.218
O 4e 0.170 0.769 0.011
O 4e 0.183 0.557 0.051
O 4e 0.113 0.380 0.244
O 4e 0.533 0.817 0.276
O 4e 0.751 0.765 0.481
O 4e 0.495 0.836 0.476
Hg has 1 or 4 O at 2.13–2.74 Å; H has 1 O at 0.98 Å; N has 3 O at 1.24–1.29 Å.

The relaxation of Hg3HN2O7 on the coarser k-mesh, printed by the script:
step   energy/eV  volume/Å³  force/(eV/Å)  pressure/GPa  cycles
   1  -854.41973    872.565        0.4471        -1.626       9
   2  -854.63434    855.344        0.4628        -1.424      12
   3  -854.81505     840.68        0.4789        -1.223      12
   4  -854.97945    826.965        0.4589        -1.119      12
   5  -855.11398    814.135        0.4356        -0.946      11
   6  -855.24736    799.987        0.3727        -0.829      11
   7  -855.34011    787.002        0.3199          -0.6      11
   8  -855.41046    773.691        0.2034        -0.385      11
   9  -855.43426    760.111        0.1153         -0.16      12
  10  -855.41404    750.385        0.5751        -0.166      13
  11  -855.43857    755.593        0.1528         0.163      11
  12  -855.44802    757.849        0.1314        -0.099      12
  13  -855.44771    758.154        0.0609          -0.1      11
  14  -855.44947    757.283        0.0784        -0.147      12
  15     -855.45    756.235        0.0692         0.004      11
  16  -855.45095    756.649        0.0414        -0.067      12
  17  -855.45109    757.271        0.0365        -0.078      12

VASP's OSZICAR for Hg3HN2O7, on the final 3×3×3 k-mesh:
       N       E                     dE             d eps       ncg     rms          rms(c)
DAV:   1    -0.855566635434E+03   -0.85557E+03   -0.90414E+00  7270   0.187E+01    0.412E+00
DAV:   2    -0.855450617840E+03    0.11602E+00   -0.76828E-01  8420   0.494E+00    0.202E+00
DAV:   3    -0.855455375108E+03   -0.47573E-02   -0.12534E-01  8660   0.135E+00    0.906E-01
DAV:   4    -0.855454836331E+03    0.53878E-03   -0.20712E-02  8660   0.743E-01    0.359E-01
DAV:   5    -0.855453912376E+03    0.92396E-03   -0.27358E-03  8560   0.252E-01    0.988E-02
DAV:   6    -0.855453948073E+03   -0.35697E-04   -0.89625E-04  8310   0.953E-02    0.410E-02
DAV:   7    -0.855453951489E+03   -0.34160E-05   -0.60238E-05  5670   0.472E-02
   1 F= -.85545395E+03 E0= -.85545395E+03  d E =-.363485E-11

HgNO3, as DFT relaxed it:
P21; a 6.227, b 8.225, c 11.466, α 90.0, β 93.7, γ 90.0
Hg 2a 0.174 0.333 0.360
Hg 2a 0.201 0.947 0.676
Hg 2a 0.356 0.987 0.092
Hg 2a 0.731 0.991 0.191
N 2a 0.005 0.846 0.939
N 2a 0.088 0.860 0.336
N 2a 0.450 0.608 0.175
N 2a 0.490 0.615 0.555
O 2a 0.176 0.301 0.098
O 2a 0.174 0.794 0.900
O 2a 0.020 0.956 0.020
O 2a 0.267 0.832 0.381
O 2a 0.073 0.274 0.654
O 2a 0.062 0.994 0.272
O 2a 0.272 0.660 0.142
O 2a 0.617 0.635 0.123
O 2a 0.468 0.521 0.269
O 2a 0.639 0.622 0.489
O 2a 0.336 0.523 0.544
O 2a 0.503 0.713 0.645
Hg has 1 to 3 O at 2.21–2.67 Å; N has 3 O at 1.22–1.32 Å.

The relaxation of HgNO3 on the coarser k-mesh, printed by the script:
step   energy/eV  volume/Å³  force/(eV/Å)  pressure/GPa  cycles
   1  -614.18381    645.689        0.2401        -1.293       8
   2  -614.30215    632.856        0.2454        -1.035      12
   3  -614.44697    616.047        0.2205        -0.645      11
   4  -614.53084    600.367        0.1385        -0.366      12
   5  -614.54723    586.263        0.1738         0.078      12
   6  -614.52039    579.217         0.492         0.165      11
   7  -614.56375    587.467        0.0943        -0.033      10
   8   -614.5637    587.285        0.1525        -0.172      11
   9  -614.56489    585.267        0.0971         0.027      12
  10   -614.5676    585.053        0.0612         -0.01      12
  11     -614.57    586.015        0.0269        -0.089      12

VASP's OSZICAR for HgNO3, on the final 4×3×2 k-mesh:
       N       E                     dE             d eps       ncg     rms          rms(c)
DAV:   1    -0.614704666391E+03   -0.61470E+03   -0.72996E+00  6648   0.201E+01    0.368E+00
DAV:   2    -0.614612354881E+03    0.92312E-01   -0.63980E-01  7584   0.506E+00    0.161E+00
DAV:   3    -0.614616127310E+03   -0.37724E-02   -0.97540E-02  7968   0.131E+00    0.754E-01
DAV:   4    -0.614615846708E+03    0.28060E-03   -0.15786E-02  8000   0.744E-01    0.320E-01
DAV:   5    -0.614615099135E+03    0.74757E-03   -0.20208E-03  7888   0.242E-01    0.779E-02
DAV:   6    -0.614615097501E+03    0.16336E-05   -0.87058E-04  7584   0.108E-01    0.387E-02
DAV:   7    -0.614615095234E+03    0.22668E-05   -0.61346E-05  5072   0.473E-02
   1 F= -.61461510E+03 E0= -.61461510E+03  d E =-.624534E-33

Hg2NO4, as DFT relaxed it:
P21/c; a 5.534, b 6.648, c 11.406, α 90.0, β 100.7, γ 90.0
Hg 4e 0.503 0.185 0.261
Hg 4e 0.824 0.518 0.556
N 4e 0.949 0.025 0.637
O 4e 0.033 0.371 0.796
O 4e 0.515 0.947 0.145
O 4e 0.742 0.397 0.103
O 4e 0.137 0.406 0.106
Hg has 1 or 2 O at 2.06–2.16 Å; N has 3 O at 1.24–1.27 Å.

The relaxation of Hg2NO4 on the coarser k-mesh, printed by the script:
step   energy/eV  volume/Å³  force/(eV/Å)  pressure/GPa  cycles
   1  -529.46046    429.489        0.1586        -1.384       9
   2  -529.51493    420.933        0.1758        -0.643      11
   3  -529.54983    413.258        0.1851        -0.231      12
   4  -529.55211    408.845        0.0868         0.417      11
   5  -529.56408     412.81        0.0543        -0.019      11
   6  -529.56299     412.35        0.0304        -0.028      12

VASP's OSZICAR for Hg2NO4, on the final 4×4×2 k-mesh:
       N       E                     dE             d eps       ncg     rms          rms(c)
DAV:   1    -0.529650992236E+03   -0.52965E+03   -0.53550E+00  7640   0.183E+01    0.344E+00
DAV:   2    -0.529591241225E+03    0.59751E-01   -0.43903E-01  9504   0.479E+00    0.171E+00
DAV:   3    -0.529592104647E+03   -0.86342E-03   -0.59976E-02  9568   0.158E+00    0.751E-01
DAV:   4    -0.529591619702E+03    0.48494E-03   -0.47838E-03  9016   0.506E-01    0.343E-01
DAV:   5    -0.529591726497E+03   -0.10679E-03   -0.11620E-03  9288   0.177E-01    0.102E-01
DAV:   6    -0.529591725395E+03    0.11026E-05   -0.28450E-04  8424   0.104E-01    0.349E-02
DAV:   7    -0.529591723423E+03    0.19716E-05   -0.45371E-05  6392   0.588E-02
   1 F= -.52959172E+03 E0= -.52959172E+03  d E =-.663262E-96

H3NO4, as DFT relaxed it:
Pna21; a 6.061, b 8.445, c 5.387, α 90.0, β 90.0, γ 90.0
H 4a 0.110 0.862 0.410
H 4a 0.081 0.747 0.658
H 4a 0.117 0.669 0.375
N 4a 0.201 0.592 0.981
O 4a 0.214 0.539 0.198
O 4a 0.281 0.516 0.805
O 4a 0.107 0.722 0.942
O 4a 0.046 0.758 0.474
H has 1 O at 1.02 Å; N has 3 O at 1.25 Å.

The relaxation of H3NO4 on the coarser k-mesh, printed by the script:
step   energy/eV  volume/Å³  force/(eV/Å)  pressure/GPa  cycles
   1  -192.63546    302.863        0.1469        -0.431       8
   2  -192.67145    296.842        0.1539        -0.281      10
   3  -192.70505    292.316        0.1513        -0.187      10
   4  -192.73362    288.125        0.1364        -0.149      10
   5  -192.75706    284.431         0.102        -0.149      10
   6  -192.77553    280.763        0.0751        -0.109      10
   7  -192.78666    277.519        0.0422        -0.242      10
   8  -192.78456    273.942        0.0836        -0.002      10
   9  -192.78829    275.711          0.02        -0.196      10

VASP's OSZICAR for H3NO4, on the final 4×4×3 k-mesh:
       N       E                     dE             d eps       ncg     rms          rms(c)
DAV:   1    -0.192781195778E+03   -0.19278E+03   -0.28442E+00  4088   0.183E+01    0.130E+00
DAV:   2    -0.192788648742E+03   -0.74530E-02   -0.17055E-01  5696   0.241E+00    0.720E-01
DAV:   3    -0.192788667567E+03   -0.18825E-04   -0.71149E-03  5976   0.627E-01    0.237E-01
DAV:   4    -0.192788889042E+03   -0.22148E-03   -0.10306E-03  6144   0.219E-01    0.420E-02
DAV:   5    -0.192788914765E+03   -0.25722E-04   -0.63914E-05  4872   0.448E-02    0.153E-02
DAV:   6    -0.192788921273E+03   -0.65087E-05   -0.80460E-06  3640   0.197E-02
   1 F= -.19278892E+03 E0= -.19278892E+03  d E =-.400113E-28

H7NO6, as DFT relaxed it:
P212121; a 3.281, b 9.340, c 14.459, α 90.0, β 90.0, γ 90.0
H 4a 0.291 0.573 0.696
H 4a 0.948 0.469 0.666
H 4a 0.352 0.788 0.384
H 4a 0.060 0.681 0.334
H 4a 0.343 0.590 0.445
H 4a 0.393 0.412 0.461
H 4a 0.324 0.518 0.551
N 4a 0.177 0.273 0.333
O 4a 0.023 0.389 0.309
O 4a 0.190 0.169 0.278
O 4a 0.323 0.258 0.413
O 4a 0.112 0.551 0.643
O 4a 0.461 0.508 0.488
O 4a 0.171 0.706 0.395
H has 1 O at 0.98–1.06 Å; N has 3 O at 1.25–1.26 Å.

The relaxation of H7NO6 on the coarser k-mesh, printed by the script:
step   energy/eV  volume/Å³  force/(eV/Å)  pressure/GPa  cycles
   1  -319.03219    512.297        0.1345        -1.386       7
   2  -319.10334    504.048        0.1363        -1.252      10
   3  -319.15862    497.011         0.129         -1.13      10
   4  -319.20761    490.582          0.12        -1.067      10
   5  -319.24776    484.571        0.1126        -0.984      10
   6  -319.28557    478.661        0.1025        -0.906      10
   7  -319.31882     472.74        0.0919         -0.83      10
   8  -319.34733    466.777         0.077        -0.724      10
   9  -319.37232    460.401         0.067        -0.647      10
  10  -319.39165     454.12        0.0507        -0.454      10
  11   -319.4007    446.859        0.0869        -0.386      10
  12  -319.40139    443.148         0.035        -0.176      10

VASP's OSZICAR for H7NO6, on the final 7×3×2 k-mesh:
       N       E                     dE             d eps       ncg     rms          rms(c)
DAV:   1    -0.319400888424E+03   -0.31940E+03   -0.39005E+00  5630   0.164E+01    0.166E+00
DAV:   2    -0.319401563514E+03   -0.67509E-03   -0.28127E-01  8170   0.306E+00    0.879E-01
DAV:   3    -0.319403212791E+03   -0.16493E-02   -0.20961E-02  8170   0.589E-01    0.392E-01
DAV:   4    -0.319403406360E+03   -0.19357E-03   -0.20603E-03  8430   0.345E-01    0.850E-02
DAV:   5    -0.319403375226E+03    0.31134E-04   -0.48088E-04  8160   0.127E-01    0.209E-02
DAV:   6    -0.319403385508E+03   -0.10282E-04   -0.82073E-05  6900   0.368E-02
   1 F= -.31940339E+03 E0= -.31940339E+03  d E =-.596080E-21
